# Powder patterns and thermal motion: Sn2B2OF8, polymorph S9

DFT here is VASP in r²SCAN+rVV10.

The nominal charges in Sn2B2OF8 are Sn +2, B +3, O -2 and F -1.

Conventional cell of polymorph S9 at 300 K, from DFT's static cell and the learned potential's expansion by zero-point and thermal motion together
| Space group | a (Å) | b | c | α (°) | β | γ |
| --- | --- | --- | --- | --- | --- | --- |
| P1 | 4.696 | 6.834 | 22.489 | 89.6 | 84.4 | 77.4 |

Its highest X-ray peaks from 2θ = 3.1° to 70°, simulated for a wavelength of 1.5406 Å and lines 0.12° wide, each given by the reflection that adds the most at its top, and how far the learned potential's own cell would shift that
| h k l | d (Å) | 2θ (°) | Peak's height (highest = 100) | Shift in 2θ (°) |
| --- | --- | --- | --- | --- |
| 0 0 4 | 5.595 | 15.83 | 100 | 0.01 |
| 1 1 0 | 4.219 | 21.04 | 46 | −0.35 |
| 1 −1 0 | 3.432 | 25.94 | 94 | −1.05 |
| 0 1 6 | 3.236 | 27.55 | 58 | −0.09 |
| 1 0 6 | 3.036 | 29.39 | 73 | −0.29 |
| 0 1 10 | 2.113 | 42.77 | 45 | −0.03 |

Mean square displacements in S9 at 300 K, in the learned potential (Å²)
| B | O | F | Sn |
| --- | --- | --- | --- |
| 0.0190 | 0.0206 | 0.0280 | 0.0196 |

Limits and warnings
Texture, absorption, anomalous scattering and diffuse scattering are left out.
Neutrons are strongly absorbed by natural B, and that absorption is left out.
With the force constants interpolated between the supercell's own wave vectors, S9 has imaginary modes down to 0.30i THz, which are left out of any sum that meets them. At q = (0, 0, −1/2) in the conventional cell's reciprocal axes, interpolation gives 0.30i THz, and a supercell that holds that wave vector gives 0.28 THz. So that mode is an artefact of the interpolation.
In S9 46% of the rms force at 600 K isn't harmonic, so its values at that temperature and above are rough.
No separate long-range electric term is added to the phonons, so the splitting of longitudinal from transverse optical modes is missing at Γ and rough near it.
